# Thermal expansion and heat capacity: Al3Co2Cu9B2P2Cl36, polymorph S2779

The nominal charges in Al3Co2Cu9B2P2Cl36 are Al +3, Co +3, Cu +1, B +3, P +3 and Cl -1.

Thermal expansion and heat capacity of polymorph S2779, from harmonic phonons in the learned potential
| T (K) | Heat capacity at a fixed cell (J/(K mol of atoms)) | Vibrational entropy (J/(K mol of atoms)) |
| --- | --- | --- |
| 50 | 9.53 | 7.51 |
| 100 | 15.27 | 16.09 |
| 150 | 18.41 | 22.94 |
| 200 | 20.28 | 28.51 |
| 250 | 21.46 | 33.17 |
| 300 | 22.26 | 37.16 |
| 350 | 22.81 | 40.64 |
| 400 | 23.21 | 43.71 |
| 450 | 23.51 | 46.46 |
| 500 | 23.73 | 48.95 |
| 600 | 24.05 | 53.31 |
| 700 | 24.25 | 57.03 |
| 800 | 24.39 | 60.28 |
| 900 | 24.48 | 63.16 |
| 1000 | 24.55 | 65.74 |

Limits and warnings
Polymorph S2779's thermal expansion couldn't be calculated. To first order, warming to 300 K would strain it by 1.6% in the mean and 3.3% along one direction, and that theory is used only up to 1.7% and 3%. On the 10×8×4 mesh that gives the expansion, which can miss softer modes between its points, its lowest interpolated branch reaches 0.26i THz, and so soft a branch can make the strains from warming far too large.
With the force constants interpolated between the supercell's own wave vectors, S2779 has imaginary modes down to 0.29i THz, which are left out of any sum that meets them. At q = (1/8, 1/8, 3/8) in the conventional cell's reciprocal axes, interpolation gives 0.29i THz, and a supercell that holds that wave vector gives 0.22 THz. So that mode is an artefact of the interpolation.
The potential has no spins, so magnetic order, its heat capacity and its coupling to the lattice are left out.
In S2779 59% of the rms force at 300 K isn't harmonic, so its values at that temperature and above are rough.
For Cl in S2779 42% of the rms force isn't harmonic at 100 K, so that element's motion is rough from there.
No separate long-range electric term is added to the phonons, so the splitting of longitudinal from transverse optical modes is missing at Γ and rough near it.
Values above room temperature assume that the phase survives.

Wall time and hardware
The relaxation and the phonons at rest, under strain and at each volume, with their tests, in the learned potential, for S2779 (54 atoms in the cell): 56 s on one H100 and 20 CPU cores, both shared with up to five other calculations.
